# A search for the voltage window for F1-1: Ce2CuSi3S9F

Its self-consistent runs, the preliminary ones and those for corrections included. Energies and band edges depend on the cutoff and k-points, and different programs and functionals share no zero
| Program | Functional | Cutoff (eV) | Cell | Å³/atom | k-points | Energy (eV) | Pressure (GPa) | Largest force (eV/Å) |
| --- | --- | --- | --- | --- | --- | --- | --- | --- |
| VASP | r2scan+rvv10 (spin) | 500 | Cu16Si4 | 11.700 | 4 | −205.63781 |  | 0.0251 |
| VASP | r2scan+rvv10 | 600 | Cu16Si4 | 11.543 | 6 | −205.21477 | 0.151 | 0.0025 |
| VASP | r2scan+rvv10 (spin) | 500 | Cu16Si4 | 11.543 | 11 | −205.45638 |  | 0.2121 |
| VASP | r2scan+rvv10 | 500 | Cu16Si4 | 11.543 | 11 | −205.45639 |  | 0.2121 |
| VASP | r2scan+rvv10 | 600 | Cu16Si4 | 11.543 | 22 | −205.35498 | −0.028 | 0.1921 |
| VASP | r2scan+rvv10 (spin) | 500 | Si4S8 | 24.853 | 9 | −106.35600 |  | 0.0833 |
| VASP | r2scan+rvv10 | 600 | Si4S8 | 22.899 | 6 | −106.43515 | 0.018 | 0.0068 |
| VASP | r2scan+rvv10 | 600 | Si4S8 | 22.821 | 7 | −106.44437 | 0.019 | 0.0027 |
| VASP | r2scan+rvv10 | 600 | Si4S8 | 22.821 | 28 | −106.44898 | 0.081 | 0.0061 |
| VASP | r2scan+rvv10 (spin) | 500 | Cu5Si2S7 | 17.419 | 11 | −132.75445 |  | 0.1112 |
| VASP | r2scan+rvv10 | 600 | Cu5Si2S7 | 17.182 | 12 | −132.78664 | 0.004 | 0.0155 |
| VASP | r2scan+rvv10 (spin) | 500 | Cu5Si2S7 | 17.182 | 35 | −132.77059 |  | 0.0468 |
| VASP | r2scan+rvv10 | 500 | Cu5Si2S7 | 17.182 | 35 | −132.77059 |  | 0.0463 |
| VASP | r2scan+rvv10 | 600 | Cu5Si2S7 | 17.182 | 58 | −132.75228 | 0.090 | 0.0596 |
| VASP | r2scan+rvv10 (spin) | 500 | Ce6Si2Cu2S14 | 22.105 | 6 | −375.72164 |  | 0.1084 |
| VASP | r2scan+rvv10 (spin) | 600 | Ce6Si2Cu2S14 | 21.690 | 6 | −375.81417 | −0.012 | 0.0063 |
| VASP | r2scan+rvv10 (spin) | 600 | Ce6Si2Cu2S14 | 21.690 | 16 | −375.81112 | 0.152 | 0.0043 |
| VASP | r2scan+rvv10 | 500 | Ce6Si2Cu2S14 | 21.690 | 9 | −372.20827 |  | 0.2024 |
| VASP | r2scan+rvv10 (spin) | 500 | Ce6Si2Cu2S14 | 21.690 | 9 | −375.77816 |  | 0.0119 |
| VASP | r2scan+rvv10 (spin) | 500 | Ce6Si2Cu2S14 | 21.690 | 9 | −375.77586 |  | 0.0332 |
| VASP | r2scan+rvv10 (spin) | 500 | Ce6Si2Cu2S14 | 21.690 | 15 | −375.77693 |  | 0.0307 |
| VASP | r2scan+rvv10 (spin) | 600 | Ce6Si2Cu2S14 | 21.690 | 9 | −375.80695 | 0.113 | 0.0061 |
| VASP | r2scan+rvv10 (spin) | 500 | Si2S4 | 27.699 | 11 | −53.10317 |  | 0.0246 |
| VASP | r2scan+rvv10 | 600 | Si2S4 | 24.279 | 8 | −53.18074 | 0.004 | 0.0025 |
| VASP | r2scan+rvv10 | 600 | Si2S4 | 24.246 | 8 | −53.18081 | 0.006 | 0.0011 |
| VASP | r2scan+rvv10 | 600 | Si2S4 | 24.246 | 30 | −53.17896 | 0.072 | 0.0045 |
| VASP | r2scan+rvv10 (spin) | 500 | Si4Cu10S14 | 17.481 | 6 | −265.29824 |  | 0.1703 |
| VASP | r2scan+rvv10 | 600 | Si4Cu10S14 | 17.214 | 11 | −265.29843 | 0.005 | 0.0203 |
| VASP | r2scan+rvv10 (spin) | 500 | Si4Cu10S14 | 17.214 | 18 | −265.31546 |  | 0.0292 |
| VASP | r2scan+rvv10 | 500 | Si4Cu10S14 | 17.214 | 18 | −265.31547 |  | 0.0284 |
| VASP | r2scan+rvv10 | 600 | Si4Cu10S14 | 17.214 | 36 | −265.28272 | 0.033 | 0.0246 |
| VASP | r2scan+rvv10 (spin) | 500 | Li6Si3F18 | 9.631 | 10 | −193.22215 |  | 0.0430 |
| VASP | r2scan+rvv10 | 600 | Li6Si3F18 | 9.460 | 6 | −193.21027 | −0.024 | 0.0088 |
| VASP | r2scan+rvv10 | 600 | Li6Si3F18 | 9.460 | 19 | −193.21029 | −0.156 | 0.0083 |
| VASP | r2scan+rvv10 (spin) | 500 | Li4Si2S6 | 19.696 | 8 | −95.07377 |  | 0.0766 |
| VASP | r2scan+rvv10 | 600 | Li4Si2S6 | 19.269 | 7 | −95.11227 | −0.009 | 0.0143 |
| VASP | r2scan+rvv10 | 600 | Li4Si2S6 | 19.269 | 24 | −95.11308 | −0.052 | 0.0141 |
